# A pull to the peak of the stress for F1-1: Nb2V6SnO21

Its self-consistent runs, the preliminary ones and those for corrections included. Energies and band edges depend on the program, functional, cutoff and k-points. A gap that is reported also takes in k-points off these meshes
| Program | Functional | Cutoff (eV) | Cell | Å³/atom | k-points | Energy (eV) | Band edges on its mesh (eV) | Pressure (GPa) | Largest force (eV/Å) |
| --- | --- | --- | --- | --- | --- | --- | --- | --- | --- |
| Our DFT code | r2scan+rvv10 (spin) | 500 | Sn2Nb4V12O42 | 10.802 | 10 | −89228.37703 | 9.5292 10.1247 | −0.095 | 0.0597 |
| Our DFT code | r2scan+rvv10 (spin) | 500 | Sn2Nb4V12O42 | 10.804 | 19 | −89228.37806 | 9.5342 10.1220 | 0.007 | 0.0098 |
| Our DFT code | r2scan+rvv10 (spin) | 500 | Sn2Nb4V12O42 | 10.804 | 52 | −89228.37812 | 9.5342 10.1197 | 0.007 | 0.0098 |
| Our DFT code | r2scan+rvv10 (spin) | 500 | Sn2Nb4V12O42 | 10.804 | 31 | −89228.37805 | 9.5342 10.1214 | 0.007 | 0.0098 |
| Our DFT code | r2scan+rvv10 (spin) | 500 | Sn2Nb4V12O42 | 10.851 | 31 | −89228.33943 | 9.4516 10.0485 | −0.691 | 0.0017 |
| Our DFT code | r2scan+rvv10 (spin) | 500 | Sn2Nb4V12O42 | 10.959 | 31 | −89228.30253 | 9.3015 9.9076 | −1.817 | 0.0024 |
| Our DFT code | r2scan+rvv10 (spin) | 500 | Sn2Nb4V12O42 | 10.959 | 31 | −89228.28291 | 9.2540 9.9000 | −2.177 | 0.0014 |
| Our DFT code | r2scan+rvv10 (spin) | 500 | Sn2Nb4V12O42 | 10.850 | 31 | −89228.31612 | 9.4492 10.0548 | −0.629 | 0.0014 |
| Our DFT code | r2scan+rvv10 (spin) | 500 | Sn2Nb4V12O42 | 10.850 | 31 | −89228.29271 | 9.4568 10.0462 | −0.889 | 0.0018 |
| Our DFT code | r2scan+rvv10 (spin) | 500 | Sn2Nb4V12O42 | 10.850 | 31 | −89228.30618 | 9.4458 10.0442 | −0.815 | 0.0014 |
| Our DFT code | r2scan+rvv10 (spin) | 500 | Sn2Nb4V12O42 | 10.848 | 31 | −89228.34107 | 9.4557 10.0526 | −0.600 | 0.0013 |
| Our DFT code | r2scan+rvv10 (spin) | 500 | Sn2Nb4V12O42 | 10.977 | 31 | −89227.81607 | 9.2211 9.8183 | −2.156 | 0.0018 |
| Our DFT code | r2scan+rvv10 (spin) | 500 | Sn2Nb4V12O42 | 10.984 | 31 | −89227.81715 | 9.2017 9.8159 | −2.288 | 0.0027 |
| Our DFT code | r2scan+rvv10 (spin) | 500 | Sn2Nb4V12O42 | 11.150 | 31 | −89226.28167 | 8.8696 9.5580 | −3.739 | 0.0092 |
| Our DFT code | r2scan+rvv10 (spin) | 500 | Sn2Nb4V12O42 | 11.190 | 31 | −89226.28471 | 8.8047 9.5066 | −4.194 | 0.0106 |
| Our DFT code | r2scan+rvv10 (spin) | 500 | Sn2Nb4V12O42 | 11.185 | 31 | −89226.28494 | 8.8112 9.5142 | −4.152 | 0.0090 |
| Our DFT code | r2scan+rvv10 (spin) | 500 | Sn2Nb4V12O42 | 11.370 | 31 | −89224.20966 | 8.6328 9.3061 | −3.940 | 0.0114 |
| Our DFT code | r2scan+rvv10 (spin) | 500 | Sn2Nb4V12O42 | 11.437 | 31 | −89224.23376 | 8.5232 9.2319 | −4.512 | 0.0088 |
| Our DFT code | r2scan+rvv10 (spin) | 500 | Sn2Nb4V12O42 | 11.435 | 31 | −89224.23542 | 8.5228 9.2358 | −4.449 | 0.0088 |
| Our DFT code | r2scan+rvv10 (spin) | 500 | Sn2Nb4V12O42 | 11.673 | 31 | −89222.17423 | 8.2343 8.8752 | −3.913 | 0.0037 |
| Our DFT code | r2scan+rvv10 (spin) | 500 | Sn2Nb4V12O42 | 11.742 | 31 | −89222.18872 | 8.1385 8.7920 | −4.486 | 0.0102 |
| Our DFT code | r2scan+rvv10 (spin) | 500 | Sn2Nb4V12O42 | 12.042 | 31 | −89220.22580 | 7.7933 8.3819 | −4.058 | 0.0088 |
| Our DFT code | r2scan+rvv10 (spin) | 500 | Sn2Nb4V12O42 | 12.045 | 31 | −89220.26258 | 7.8044 8.3831 | −3.887 | 0.0093 |
| Our DFT code | r2scan+rvv10 (spin) | 500 | Sn2Nb4V12O42 | 12.061 | 31 | −89220.27664 | 7.8005 8.3598 | −3.775 | 0.0075 |
| Our DFT code | r2scan+rvv10 (spin) | 500 | Sn2Nb4V12O42 | 12.067 | 31 | −89220.27772 | 7.7891 8.3499 | −3.794 | 0.0109 |
| Our DFT code | r2scan+rvv10 (spin) | 500 | Sn2Nb4V12O42 | 11.906 | 31 | −89221.18713 | 7.9473 8.5582 | −4.186 | 0.0049 |
| Our DFT code | r2scan+rvv10 (spin) | 500 | Sn2Nb4V12O42 | 11.824 | 31 | −89221.67856 | 8.0368 8.6734 | −4.415 | 0.0101 |
